# The study of a defect in HSE06 for F3-1: Th4Sc2Pd2O13

Its self-consistent runs, the preliminary ones and those for corrections included. Energies and band edges depend on the cutoff and k-points, and different programs and functionals share no zero. A gap that is reported also takes in k-points off these meshes
| Program | Functional | Cutoff (eV) | Cell | Å³/atom | k-points | Energy (eV) | Band edges on its mesh (eV) | Pressure (GPa) | Largest force (eV/Å) |
| --- | --- | --- | --- | --- | --- | --- | --- | --- | --- |
| Our DFT code | r2scan+rvv10 | 500 | Pd2Sc2Th4O13 | 13.325 | 13 | −78636.52968 | 11.8212 14.1625 | −0.327 | 0.0289 |
| Our DFT code | r2scan+rvv10 | 500 | Pd2Sc2Th4O13 | 13.300 | 13 | −78636.53035 | 11.8496 14.1938 | 0.004 | 0.0067 |
| Our DFT code | r2scan+rvv10 | 500 | Pd2Sc2Th4O13 | 13.300 | 48 | −78636.53029 | 11.8522 14.2078 | 0.005 | 0.0067 |
| Our DFT code | r2scan (the frozen core as stored) | 500 | Pd2Sc2Th4O13 | 13.300 | 13 | −78658.52163 | 11.8709 14.2231 | 1.612 | 0.0256 |
| Our DFT code | r2scan (the frozen core as stored) | 500 | Pd2Sc2Th4O13 | 13.300 | 48 | −78658.52157 | 11.8734 14.2369 | 1.612 | 0.0255 |
| Our DFT code | r2scan (the frozen core as stored) | 500 | Pd2Sc2Th4O13 | 13.300 | 48 | −78658.52157 | 11.8734 14.2369 |  |  |
| Our DFT code | hse06 (the frozen core as stored) | 500 | Pd2Sc2Th4O13 | 13.300 | 13 | −78574.09326 | 10.9983 14.8355 |  |  |
| Our DFT code | r2scan (the frozen core as stored) | 500 | Pd2Sc2Th4O13 | 13.300 | 29 | −78658.52154 | 11.8734 14.2231 | 1.612 | 0.0255 |
| VASP | r2scan | 420 | Pd2Sc2Th4O13 | 13.300 | 29 | −510.71359 |  | −0.294 | 0.0772 |
| VASP | r2scan+rvv10 | 420 | Pd2Sc2Th4O13 | 13.300 | 29 | −506.63007 |  | −1.646 | 0.0944 |
| Our DFT code | r2scan | 500 | Pd2Sc2Th4O13 | 13.300 | 13 | −78658.51847 | 11.8705 14.2233 | 1.605 | 0.0227 |
| Our DFT code | r2scan | 500 | Pd2Sc2Th4O13 | 13.300 | 48 | −78658.51842 | 11.8730 14.2372 | 1.605 | 0.0226 |
| Our DFT code | r2scan | 500 | Pd2Sc2Th4O13 | 13.300 | 13 | −78658.51847 | 11.8705 14.2233 |  |  |
| Our DFT code | r2scan | 500 | Pd2Sc2Th4O13 | 13.300 | 25 | −78658.51835 | 11.8730 14.2233 |  |  |

Its other runs
| Program | Run | Functional | Cutoff or basis | Atoms | k-mesh | Charge | Energy (eV) | Levels round the gap (eV) |
| --- | --- | --- | --- | --- | --- | --- | --- | --- |
| VASP | supercell | pbesol | 300 eV | 63 | one point |  | −573.04359 | 5.451 5.460 7.566 7.667 |
| VASP | supercell | pbesol | 300 eV | 63 | one point | -1 | −555.57253 | 5.378 5.398 7.485 7.592 |
| VASP | supercell | pbesol | 300 eV | 63 | one point | +1 | −566.22756 | 5.209 5.244 5.261 7.422 |
| VASP | supercell | pbesol | 300 eV | 63 | one point | +1 | −566.22823 | 5.205 5.245 5.263 7.421 |
| VASP | supercell | pbesol | 300 eV | 63 | one point | +1 | −565.06423 | 5.389 5.424 6.865 7.497 |
| VASP | supercell | pbesol | 300 eV | 63 | one point |  | −560.96546 | 5.256 5.272 7.440 7.553; 5.323 5.366 5.382 7.472 |
| VASP | supercell | pbesol | 300 eV | 63 | one point |  | −560.95641 | 5.261 5.276 7.440 7.553; 5.321 5.379 5.387 7.472 |
| VASP | supercell | pbesol | 300 eV | 63 | one point |  | −560.96589 | 5.261 5.279 7.441 7.556; 5.327 5.367 5.385 7.471 |
| VASP | supercell | r2scan+rvv10 | 420 eV | 63 | one point |  | −1519.85089 | 5.048 5.058 7.514 7.620 |
| VASP | supercell | r2scan+rvv10 | 420 eV | 63 | one point | -1 | −1504.88154 | 5.000 5.031 7.452 7.559 |
| VASP | supercell | r2scan+rvv10 | 420 eV | 63 | one point | +1 | −1513.85075 | 5.005 5.040 6.840 7.448 |
| VASP | supercell | r2scan+rvv10 | 420 eV | 63 | one point |  | −1509.91883 | 4.885 4.904 7.388 7.501; 4.980 5.031 5.061 7.428 |
| VASP | supercell distorted for a carrier | pbesol | 300 eV | 63 | one point | -1 | −555.14346 | 5.700 6.126 7.520 7.596 |
| VASP | supercell distorted for a carrier | pbesol | 300 eV | 63 | one point | -1 | −555.22712 | 5.765 5.971 7.462 7.597 |
| VASP | supercell distorted for a carrier | pbesol | 300 eV | 63 | one point | -1 | −555.23615 | 5.723 5.965 7.462 7.588 |
| VASP | supercell distorted for a carrier | pbesol | 300 eV | 63 | one point | -1 | −555.15334 | 5.693 6.120 7.519 7.595 |
| VASP | supercell distorted for a carrier | pbesol | 300 eV | 63 | one point | -1 | −555.28236 | 5.614 5.921 7.469 7.557 |
| VASP | supercell distorted for a carrier | r2scan+rvv10 | 420 eV | 63 | one point | -1 | −1504.44402 | 5.349 5.789 7.466 7.543 |
| VASP | supercell distorted for a carrier | r2scan+rvv10 | 420 eV | 63 | one point | -1 | −1504.56288 | 5.300 5.603 7.400 7.490 |
| VASP | supercell | pbesol | 300 eV | 63 | one point | -1 | −555.56552 | 5.374 5.421 7.485 7.582 |
| VASP | supercell | pbesol | 300 eV | 63 | one point | -1 | −555.57294 | 5.377 5.408 7.485 7.587 |
| VASP | supercell | pbesol | 300 eV | 63 | one point |  | −573.04250 | 5.452 5.460 7.567 7.670 |
| VASP | supercell | hse06 | 420 eV | 63 | one point | +1 | −656.74279 | 4.136 4.149 7.435 8.084 |
| VASP | supercell | hse06 | 420 eV | 63 | one point |  | −666.25337 | 4.165 4.180 8.152 8.251 |
| VASP | supercell | hse06 | 420 eV | 63 | one point | -1 | −647.63627 | 4.122 4.164 8.082 8.186 |
| VASP | supercell | hse06 | 420 eV | 63 | one point |  | −652.41532 | 4.085 4.124 7.871 8.136; 4.100 4.142 5.434 8.002 |
